# Phonons of F1-1 in DFT: CoRe6Au

Calculated with VASP (r²SCAN+rVV10) and phonopy.

## The displacements

| Run | Atom | Displacement (Å) | Energy above the undisplaced cell (meV) | Restoring force over displacement (eV/Å²) | Electronic steps |
| --- | --- | --- | --- | --- | --- |
| 1 | Co 1 | −0.0103 0.0129 −0.0112 | 2.14 | 11.166 | 43 |
| 2 | Re 9 | −0.0103 0.0129 −0.0112 | 4.89 | 20.620 | 42 |
| 3 | Re 13 | −0.0170 −0.0106 0.0000 | 4.41 | 19.894 | 43 |
| 4 | Re 13 | 0.0000 0.0100 −0.0173 | 3.52 | 18.201 | 38 |
| 5 | Re 33 | −0.0103 0.0129 −0.0112 | 4.49 | 18.687 | 42 |
| 6 | Re 37 | −0.0170 −0.0106 0.0000 | 3.96 | 16.720 | 44 |
| 7 | Re 37 | 0.0000 0.0100 −0.0173 | 3.84 | 19.281 | 44 |
| 8 | Au 57 | −0.0103 0.0129 −0.0112 | 3.57 | 17.544 | 43 |
| 9 | Co 1 | 0.0103 −0.0129 0.0112 | 2.67 | 11.891 | 45 |
| 10 | Re 9 | 0.0103 −0.0129 0.0112 | 3.54 | 20.541 | 34 |
| 11 | Re 13 | 0.0170 0.0106 0.0000 | 3.75 | 20.040 | 33 |
| 12 | Re 13 | 0.0000 −0.0100 0.0173 | 3.89 | 18.068 | 41 |
| 13 | Re 33 | 0.0103 −0.0129 0.0112 | 3.25 | 18.994 | 42 |
| 14 | Re 37 | 0.0170 0.0106 0.0000 | 3.00 | 17.161 | 34 |
| 15 | Re 37 | 0.0000 −0.0100 0.0173 | 3.97 | 19.142 | 47 |
| 16 | Au 57 | 0.0103 −0.0129 0.0112 | 3.77 | 18.115 | 42 |

## The run that the report quotes

```
DAV:  38    -0.308804062184E+04   -0.11931E-04   -0.13040E-04 17208   0.477E-02    0.860E-03
DAV:  39    -0.308804063067E+04   -0.88314E-05   -0.91047E-05 17016   0.339E-02    0.542E-03
DAV:  40    -0.308804063677E+04   -0.60989E-05   -0.61082E-05 16440   0.312E-02    0.677E-03
DAV:  41    -0.308804064130E+04   -0.45330E-05   -0.41811E-05 16088   0.230E-02    0.877E-03
DAV:  42    -0.308804064370E+04   -0.23988E-05   -0.28858E-05 15592   0.235E-02    0.827E-03
DAV:  43    -0.308804064515E+04   -0.14514E-05   -0.20540E-05 15328   0.186E-02    0.619E-03
DAV:  44    -0.308804064594E+04   -0.78537E-06   -0.14096E-05 14768   0.177E-02
   1 F= -.30880406E+04 E0= -.30879834E+04  d E =-.114544E+00
```

```
  FREE ENERGIE OF THE ION-ELECTRON SYSTEM (eV)
  ---------------------------------------------------
  free  energy   TOTEN  =     -3088.04064594 eV

  energy  without entropy=    -3087.92610209  energy(sigma->0) =    -3087.98337402
 POSITION                                       TOTAL-FORCE (eV/Angst)
 -----------------------------------------------------------------------------------
     -8.74261     -0.00000     -8.72077         0.000895      0.017988     -0.011809
    -13.11391      5.46066     -8.72077        -0.000895      0.017988     -0.011809
     -8.74261      5.46066     -8.72077        -0.000443      0.011571     -0.001809
     -4.37130      5.46066     -8.72077         0.000443      0.011571     -0.001809
     -6.55695      2.73033     -0.78401        -0.000000     -0.010182      0.004061
    -10.92826     -2.73033     -0.78401        -0.002801     -0.012082      0.003552
     -6.55695     -2.73033     -0.78401         0.000000      0.007337     -0.042108
    -10.92826      2.73033     -0.78401         0.002801     -0.012082      0.003552
     -8.74261      0.00000     -3.83977         0.002990     -0.001493      0.047016
     -4.37130      0.00000     -3.83977        -0.002990     -0.001493      0.047016
     -8.74261      5.46066     -3.83977        -0.000676     -0.003218      0.048962
    -13.11391     -0.00000     -3.83977         0.000676     -0.003218      0.048962
     -6.55695      4.12381     -3.05541        -0.000000      0.016280     -0.013293
    -10.92826     -1.33685     -3.05541         0.000027      0.020098      0.003849
     -6.55695     -1.33685     -3.05541        -0.000000      0.027621     -0.008317
    -10.92826      4.12381     -3.05541        -0.000027      0.020098      0.003849
     -6.55695      1.33685     -3.05541        -0.000000     -0.031355      0.007232
     -2.18565      1.33685     -3.05541         0.000522     -0.029348      0.013102
    -15.29956      1.33685     -3.05541         0.000000     -0.028117      0.004885
    -10.92826      1.33685     -3.05541        -0.000522     -0.029348      0.013102
     -8.74261      1.39348     -6.44938         0.035415      0.035649     -0.045364
     -4.37130      1.39348     -6.44938        -0.035415      0.035649     -0.045364
     -8.74261      6.85414     -6.44938         0.000885      0.028206     -0.013156
    -13.11391      1.39348     -6.44938        -0.000885      0.028206     -0.013156
     -8.74261      4.06718     -6.44938         0.001916     -0.020084     -0.008206
     -4.37130      4.06718     -6.44938        -0.001916     -0.020084     -0.008206
     -8.74261     -1.39348     -6.44938         0.007564     -0.014039     -0.006117
    -13.11391      4.06718     -6.44938        -0.007564     -0.014039     -0.006117
     -6.55695      2.73033     -5.66501         0.000000     -0.021030     -0.084170
     -2.18565      2.73033     -5.66501        -0.011029     -0.001155     -0.046443
    -15.29956      2.73033     -5.66501        -0.000000      0.010504     -0.050863
    -10.92826      2.73033     -5.66501         0.011029     -0.001155     -0.046443
     -8.74261      2.73033     -8.72625        -0.040337      0.033283      0.032652
     -4.37130      2.73033     -8.72625         0.040337      0.033283      0.032652
     -8.74261      8.19099     -8.72625         0.000504      0.004479      0.049019
    -13.11391      2.73033     -8.72625        -0.000504      0.004479      0.049019
     -6.55695      1.40320     -7.99893         0.000000     -0.130829      0.359982
    -10.92826      6.85389     -7.98158        -0.000733      0.045426      0.017615
     -6.55695      6.85389     -7.98158         0.000000      0.064046      0.013225
    -10.92826      1.39323     -7.98158         0.000733      0.045426      0.017615
     -6.55695      4.06743     -7.98158        -0.000000     -0.007891      0.024552
     -2.18565      4.06743     -7.98158         0.007116     -0.051589      0.020083
    -15.29956      4.06743     -7.98158        -0.000000     -0.045545      0.020008
    -10.92826      4.06743     -7.98158        -0.007116     -0.051589      0.020083
     -8.74261      4.12356     -1.52320        -0.001374      0.049692     -0.019814
    -13.11391     -1.33710     -1.52320         0.001374      0.049692     -0.019814
     -8.74261     -1.33710     -1.52320        -0.003396      0.053769     -0.021217
     -4.37130     -1.33710     -1.52320         0.003396      0.053769     -0.021217
     -8.74261      1.33710     -1.52320        -0.000366     -0.043553     -0.019062
     -4.37130      1.33710     -1.52320         0.000366     -0.043553     -0.019062
     -8.74261     -4.12356     -1.52320        -0.007840     -0.048765     -0.019315
    -13.11391      1.33710     -1.52320         0.007840     -0.048765     -0.019315
     -6.55695      0.00000     -0.77854         0.000000      0.003048     -0.053500
     -2.18565      0.00000     -0.77854         0.001915     -0.000806     -0.050868
    -15.29956     -0.00000     -0.77854         0.000000     -0.022364     -0.079507
    -10.92826      0.00000     -0.77854        -0.001915     -0.000806     -0.050868
     -8.74261      2.73033     -3.98222        -0.000001      0.005773      0.002553
     -4.37130      2.73033     -3.98222         0.000001      0.005773      0.002553
     -8.74261     -2.73033     -3.98222         0.000109      0.006344      0.001716
    -13.11391      2.73033     -3.98222        -0.000109      0.006344      0.001716
     -6.55695      0.00000     -5.52256        -0.000000      0.016637     -0.051065
    -10.92826      5.46066     -5.52256        -0.000974     -0.006198     -0.002101
     -6.55695      5.46066     -5.52256        -0.000000     -0.008052     -0.000794
    -10.92826      0.00000     -5.52256         0.000974     -0.006198     -0.002101
 -----------------------------------------------------------------------------------
    total drift:                                0.000000     -0.000434     -0.000448
```

## Frequencies at the wave vectors that the supercell holds, in THz

(0.250, 0.500, 0.500): 2.83 2.83 3.03 3.03 3.34 3.34 3.63 3.63 3.77 3.77 4.01 4.01 4.40 4.40 4.58 4.58 4.76 4.76 4.93 4.93 5.00 5.00 5.14 5.14 5.19 5.19 5.40 5.40 5.56 5.56 5.64 5.64 5.72 5.72 5.96 5.96 6.05 6.05 6.27 6.27 6.38 6.38 6.66 6.66 7.37 7.37 7.98 7.98

(0.500, 0.000, 0.000): 3.03 3.03 3.09 3.09 3.23 3.23 3.87 3.87 3.87 3.87 4.05 4.05 4.18 4.18 4.22 4.22 4.23 4.23 4.39 4.39 4.72 4.72 4.74 4.74 4.80 4.80 5.27 5.27 5.41 5.41 5.62 5.62 5.68 5.68 6.04 6.04 6.19 6.19 6.63 6.63 6.76 6.76 6.77 6.77 7.31 7.31 8.02 8.02
